# Tests for magnetic moments: Pd2SCl6

The nominal charges in Pd2SCl6 are Pd +4, S -2 and Cl -1.

Our DFT code, spin-polarised r²SCAN+U with U in eV of Pd 4.34, polymorph S1, seeded moments: free atoms (some lines and columns)
Crystal: 18 atoms, lattice volume = 460.347 Å³
Starting moments: Σ|m| = 16 μB on 4 of 18 sites
SCF iter   1: F=-42740.387831 eV  dr2=2.31e1  M=4.000 μB ∫|m|=5.998 μB
SCF iter   2: F=-42751.239163 eV  dr2=9.91e0  M=2.976 μB ∫|m|=4.514 μB
SCF iter  13: F=-42760.987043 eV  dr2=2.07e-4  M=0.000 μB ∫|m|=0.075 μB
SCF iter  25: F=-42760.987454 eV  dr2=2.08e-11  M=0.000 μB ∫|m|=0.000 μB
SCF converged after 25 iterations
Magnetization: 0.0000 μB (84.0000 up, 84.0000 down)
Absolute magnetization: 0.0000 μB (∫|ρ↑−ρ↓|, with the PAW one-centre terms)
E sigma→0 (E₀):  -42760.987454 eV

Our DFT code, spin-polarised r²SCAN+U with U in eV of Pd 4.34, polymorph S1, seeded moments: nominal charges (some lines and columns)
Crystal: 18 atoms, lattice volume = 460.347 Å³
Starting moments: Σ|m| = 15.2 μB on 4 of 18 sites
SCF iter   1: dr2=3.06e1  M=8.000 μB ∫|m|=8.977 μB
SCF iter   2: dr2=1.04e1  M=8.000 μB ∫|m|=8.328 μB
SCF iter  17: F=-42760.895817 eV  dr2=4.35e-2  M=0.000 μB ∫|m|=1.028 μB
SCF iter  33: F=-42760.987454 eV  dr2=6.15e-11  M=0.000 μB ∫|m|=0.000 μB
SCF converged after 33 iterations
Magnetization: 0.0000 μB (84.0000 up, 84.0000 down)
Absolute magnetization: 0.0001 μB (∫|ρ↑−ρ↓|, with the PAW one-centre terms)
E sigma→0 (E₀):  -42760.987454 eV

Our DFT code, spin-polarised r²SCAN+U with U in eV of Pd 4.34, polymorph S1, a start without moments: last state (some lines and columns)
Crystal: 18 atoms, lattice volume = 460.347 Å³
SCF iter   1: dr2=1.38e1  M=0.000 μB ∫|m|=0.000 μB
SCF iter   2: dr2=4.85e0  M=0.000 μB ∫|m|=0.000 μB
SCF iter   5: dr2=1.10e-2  M=0.000 μB ∫|m|=0.000 μB
SCF iter   9: F=-42760.987437 eV  dr2=1.80e-6  M=0.000 μB ∫|m|=0.000 μB
SCF converged after 9 iterations
Magnetization: 0.0000 μB (84.0000 up, 84.0000 down)
Absolute magnetization: 0.0001 μB (∫|ρ↑−ρ↓|, with the PAW one-centre terms)
E sigma→0 (E₀):  -42760.987437 eV

Our DFT code, spin-polarised r²SCAN+U with U in eV of Pd 4.28, polymorph S33, seeded moments: free atoms (some lines and columns)
Crystal: 18 atoms, lattice volume = 462.427 Å³
Starting moments: Σ|m| = 16 μB on 4 of 18 sites
SCF iter   1: F=-42735.400432 eV  dr2=3.03e1  M=4.000 μB ∫|m|=5.504 μB
SCF iter   2: F=-42753.229098 eV  dr2=8.54e0  M=2.000 μB ∫|m|=4.398 μB
SCF iter  13: F=-42760.833546 eV  dr2=1.50e-4  M=0.000 μB ∫|m|=0.062 μB
SCF iter  25: F=-42760.833823 eV  dr2=3.48e-11  M=0.000 μB ∫|m|=0.000 μB
SCF converged after 25 iterations
Magnetization: 0.0000 μB (84.0000 up, 84.0000 down)
Absolute magnetization: 0.0001 μB (∫|ρ↑−ρ↓|, with the PAW one-centre terms)
E sigma→0 (E₀):  -42760.833823 eV

Our DFT code, spin-polarised r²SCAN+U with U in eV of Pd 4.28, polymorph S33, seeded moments: nominal charges (some lines and columns)
Crystal: 18 atoms, lattice volume = 462.427 Å³
Starting moments: Σ|m| = 15.2 μB on 4 of 18 sites
SCF iter   1: dr2=4.00e1  M=8.000 μB ∫|m|=8.599 μB
SCF iter   2: dr2=2.74e1  M=7.017 μB ∫|m|=7.557 μB
SCF iter  17: F=-42760.699939 eV  dr2=1.28e-1  M=0.000 μB ∫|m|=0.974 μB
SCF iter  32: F=-42760.833823 eV  dr2=1.11e-10  M=0.000 μB ∫|m|=0.000 μB
SCF converged after 32 iterations
Magnetization: 0.0000 μB (84.0000 up, 84.0000 down)
Absolute magnetization: 0.0001 μB (∫|ρ↑−ρ↓|, with the PAW one-centre terms)
E sigma→0 (E₀):  -42760.833823 eV

Our DFT code, spin-polarised r²SCAN+U with U in eV of Pd 4.28, polymorph S33, a start without moments: last state (some lines and columns)
Crystal: 18 atoms, lattice volume = 462.427 Å³
SCF iter   1: dr2=6.73e1  M=0.000 μB ∫|m|=0.000 μB
SCF iter   2: dr2=1.95e1  M=0.000 μB ∫|m|=0.000 μB
SCF iter   7: dr2=3.46e-2  M=0.000 μB ∫|m|=0.000 μB
SCF iter  12: F=-42760.833817 eV  dr2=1.19e-5  M=0.000 μB ∫|m|=0.000 μB
SCF converged after 12 iterations
Magnetization: 0.0000 μB (84.0000 up, 84.0000 down)
Absolute magnetization: 0.0000 μB (∫|ρ↑−ρ↓|)
E sigma→0 (E₀):  -42760.833817 eV

Our DFT code, spin-polarised r²SCAN+U with U in eV of Pd 4.27, polymorph S16, seeded moments: free atoms (some lines and columns)
Crystal: 36 atoms, lattice volume = 913.139 Å³
Starting moments: Σ|m| = 32 μB on 8 of 36 sites
SCF iter   1: F=-85483.985388 eV  dr2=4.28e1  M=8.000 μB ∫|m|=12.410 μB
SCF iter   2: F=-85503.765437 eV  dr2=1.99e1  M=4.997 μB ∫|m|=8.608 μB
SCF iter  14: F=-85521.789145 eV  dr2=1.01e-4  M=0.000 μB ∫|m|=0.068 μB
SCF iter  26: F=-85521.789318 eV  dr2=4.48e-11  M=0.000 μB ∫|m|=0.000 μB
SCF converged after 26 iterations
Magnetization: 0.0000 μB (168.0000 up, 168.0000 down)
Absolute magnetization: 0.0001 μB (∫|ρ↑−ρ↓|, with the PAW one-centre terms)
E sigma→0 (E₀):  -85521.789318 eV

Our DFT code, spin-polarised r²SCAN+U with U in eV of Pd 4.27, polymorph S16, seeded moments: nominal charges (some lines and columns)
Crystal: 36 atoms, lattice volume = 913.139 Å³
Starting moments: Σ|m| = 30.4 μB on 8 of 36 sites
SCF iter   1: dr2=7.73e1  M=16.000 μB ∫|m|=18.189 μB
SCF iter   2: dr2=4.73e1  M=14.783 μB ∫|m|=16.041 μB
SCF iter  20: F=-85521.437208 eV  dr2=6.15e-1  M=0.000 μB ∫|m|=0.536 μB
SCF iter  38: F=-85521.789318 eV  dr2=7.94e-11  M=0.000 μB ∫|m|=0.000 μB
SCF converged after 38 iterations
Magnetization: 0.0000 μB (168.0000 up, 168.0000 down)
Absolute magnetization: 0.0001 μB (∫|ρ↑−ρ↓|, with the PAW one-centre terms)
E sigma→0 (E₀):  -85521.789318 eV

Our DFT code, spin-polarised r²SCAN+U with U in eV of Pd 4.27, polymorph S16, a start without moments: last state (some lines and columns)
Crystal: 36 atoms, lattice volume = 913.139 Å³
SCF iter   1: dr2=4.38e1  M=0.000 μB ∫|m|=0.000 μB
SCF iter   2: dr2=1.21e1  M=0.000 μB ∫|m|=0.000 μB
SCF iter   5: dr2=3.60e-2  M=0.000 μB ∫|m|=0.000 μB
SCF iter   9: F=-85521.789281 eV  dr2=2.87e-5  M=0.000 μB ∫|m|=0.000 μB
SCF converged after 9 iterations
Magnetization: 0.0000 μB (168.0000 up, 168.0000 down)
Absolute magnetization: 0.0001 μB (∫|ρ↑−ρ↓|, with the PAW one-centre terms)
E sigma→0 (E₀):  -85521.789281 eV

Our DFT code, spin-polarised r²SCAN+U with U in eV of Pd 4.28, polymorph S29, seeded moments: free atoms (some lines and columns)
Crystal: 54 atoms, lattice volume = 1350.759 Å³
Starting moments: Σ|m| = 48 μB on 12 of 54 sites
SCF iter   1: F=-128207.284597 eV  dr2=8.36e1  M=12.000 μB ∫|m|=18.868 μB
SCF iter   2: F=-128258.557781 eV  dr2=2.80e1  M=6.046 μB ∫|m|=12.425 μB
SCF iter  14: F=-128282.372387 eV  dr2=6.67e-5  M=0.000 μB ∫|m|=0.068 μB
SCF iter  26: F=-128282.372512 eV  dr2=5.85e-11  M=0.000 μB ∫|m|=0.000 μB
SCF converged after 26 iterations
Magnetization: 0.0000 μB (252.0000 up, 252.0000 down)
Absolute magnetization: 0.0001 μB (∫|ρ↑−ρ↓|, with the PAW one-centre terms)
E sigma→0 (E₀):  -128282.372512 eV

Our DFT code, spin-polarised r²SCAN+U with U in eV of Pd 4.28, polymorph S29, seeded moments: nominal charges (some lines and columns)
Crystal: 54 atoms, lattice volume = 1350.759 Å³
Starting moments: Σ|m| = 45.6 μB on 12 of 54 sites
SCF iter   1: dr2=1.12e2  M=24.000 μB ∫|m|=27.616 μB
SCF iter   2: dr2=5.33e1  M=23.267 μB ∫|m|=24.893 μB
SCF iter  19: F=-128282.131240 eV  dr2=3.73e-1  M=0.000 μB ∫|m|=1.592 μB
SCF iter  36: F=-128282.372512 eV  dr2=7.14e-11  M=0.000 μB ∫|m|=0.000 μB
SCF converged after 36 iterations
Magnetization: 0.0000 μB (252.0000 up, 252.0000 down)
Absolute magnetization: 0.0001 μB (∫|ρ↑−ρ↓|, with the PAW one-centre terms)
E sigma→0 (E₀):  -128282.372512 eV

Our DFT code, spin-polarised r²SCAN+U with U in eV of Pd 4.28, polymorph S29, a start without moments: last state (some lines and columns)
Crystal: 54 atoms, lattice volume = 1350.759 Å³
SCF iter   1: dr2=5.30e1  M=0.000 μB ∫|m|=0.000 μB
SCF iter   2: dr2=1.66e1  M=0.000 μB ∫|m|=0.000 μB
SCF iter   6: dr2=1.39e-2  M=0.000 μB ∫|m|=0.000 μB
SCF iter  11: F=-128282.372510 eV  dr2=2.71e-6  M=0.000 μB ∫|m|=0.000 μB
SCF converged after 11 iterations
Magnetization: 0.0000 μB (252.0000 up, 252.0000 down)
Absolute magnetization: 0.0001 μB (∫|ρ↑−ρ↓|, with the PAW one-centre terms)
E sigma→0 (E₀):  -128282.372510 eV

Our DFT code, spin-polarised r²SCAN+U with U in eV of Pd 4.38, polymorph S3, seeded moments: free atoms (some lines and columns)
Crystal: 54 atoms, lattice volume = 1323.673 Å³
Starting moments: Σ|m| = 48 μB on 12 of 54 sites
SCF iter   1: F=-128229.000960 eV  dr2=5.90e1  M=12.000 μB ∫|m|=18.254 μB
SCF iter   2: F=-128254.649619 eV  dr2=2.96e1  M=7.976 μB ∫|m|=13.055 μB
SCF iter  14: F=-128282.304976 eV  dr2=4.32e-4  M=0.000 μB ∫|m|=0.169 μB
SCF iter  26: F=-128282.305713 eV  dr2=5.24e-11  M=0.000 μB ∫|m|=0.000 μB
SCF converged after 26 iterations
Magnetization: 0.0000 μB (252.0000 up, 252.0000 down)
Absolute magnetization: 0.0001 μB (∫|ρ↑−ρ↓|, with the PAW one-centre terms)
E sigma→0 (E₀):  -128282.305713 eV

Our DFT code, spin-polarised r²SCAN+U with U in eV of Pd 4.38, polymorph S3, seeded moments: nominal charges (some lines and columns)
Crystal: 54 atoms, lattice volume = 1323.673 Å³
Starting moments: Σ|m| = 45.6 μB on 12 of 54 sites
SCF iter   1: dr2=9.13e1  M=24.000 μB ∫|m|=27.010 μB
SCF iter   2: dr2=3.63e1  M=23.671 μB ∫|m|=24.803 μB
SCF iter  17: F=-128274.843805 eV  dr2=3.01e-2  M=9.986 μB ∫|m|=10.500 μB
SCF iter  33: F=-128274.864875 eV  dr2=9.24e-6  M=9.987 μB ∫|m|=10.423 μB
SCF converged after 33 iterations
Magnetization: 9.9872 μB (256.9936 up, 247.0064 down)
Absolute magnetization: 10.4161 μB (∫|ρ↑−ρ↓|, with the PAW one-centre terms)
E sigma→0 (E₀):  -128274.864272 eV

Our DFT code, spin-polarised r²SCAN+U with U in eV of Pd 4.38, polymorph S3, a start without moments: last state (some lines and columns)
Crystal: 54 atoms, lattice volume = 1323.673 Å³
SCF iter   1: dr2=5.05e1  M=0.000 μB ∫|m|=0.000 μB
SCF iter   2: dr2=1.64e1  M=0.000 μB ∫|m|=0.000 μB
SCF iter   6: dr2=1.06e-2  M=0.000 μB ∫|m|=0.000 μB
SCF iter  11: F=-128282.305712 eV  dr2=1.74e-6  M=0.000 μB ∫|m|=0.000 μB
SCF converged after 11 iterations
Magnetization: 0.0000 μB (252.0000 up, 252.0000 down)
Absolute magnetization: 0.0001 μB (∫|ρ↑−ρ↓|, with the PAW one-centre terms)
E sigma→0 (E₀):  -128282.305712 eV

Our DFT code, spin-polarised r²SCAN+U with U in eV of Pd 4.29, polymorph S30, seeded moments: free atoms (some lines and columns)
Crystal: 36 atoms, lattice volume = 895.435 Å³
Starting moments: Σ|m| = 32 μB on 8 of 36 sites
SCF iter   1: F=-85480.462771 eV  dr2=4.67e1  M=8.000 μB ∫|m|=12.418 μB
SCF iter   2: F=-85506.485537 eV  dr2=1.66e1  M=4.553 μB ∫|m|=8.543 μB
SCF iter  14: F=-85521.496344 eV  dr2=1.06e-4  M=0.000 μB ∫|m|=0.073 μB
SCF iter  26: F=-85521.496540 eV  dr2=1.10e-10  M=0.000 μB ∫|m|=0.000 μB
SCF converged after 26 iterations
Magnetization: 0.0000 μB (168.0000 up, 168.0000 down)
Absolute magnetization: 0.0001 μB (∫|ρ↑−ρ↓|, with the PAW one-centre terms)
E sigma→0 (E₀):  -85521.496540 eV

Our DFT code, spin-polarised r²SCAN+U with U in eV of Pd 4.29, polymorph S30, seeded moments: nominal charges (some lines and columns)
Crystal: 36 atoms, lattice volume = 895.435 Å³
Starting moments: Σ|m| = 30.4 μB on 8 of 36 sites
SCF iter   1: dr2=6.72e1  M=16.000 μB ∫|m|=18.530 μB
SCF iter   2: dr2=2.20e1  M=15.744 μB ∫|m|=16.687 μB
SCF iter  17: F=-85521.329471 eV  dr2=7.42e-2  M=0.000 μB ∫|m|=2.028 μB
SCF iter  33: F=-85521.496540 eV  dr2=2.30e-10  M=0.000 μB ∫|m|=0.000 μB
SCF converged after 33 iterations
Magnetization: 0.0000 μB (168.0000 up, 168.0000 down)
Absolute magnetization: 0.0001 μB (∫|ρ↑−ρ↓|, with the PAW one-centre terms)
E sigma→0 (E₀):  -85521.496540 eV

Our DFT code, spin-polarised r²SCAN+U with U in eV of Pd 4.29, polymorph S30, a start without moments: last state (some lines and columns)
Crystal: 36 atoms, lattice volume = 895.435 Å³
SCF iter   1: dr2=3.00e1  M=0.000 μB ∫|m|=0.000 μB
SCF iter   2: dr2=1.02e1  M=0.000 μB ∫|m|=0.000 μB
SCF iter   5: dr2=2.97e-2  M=0.000 μB ∫|m|=0.000 μB
SCF iter   9: F=-85521.496497 eV  dr2=2.69e-5  M=0.000 μB ∫|m|=0.000 μB
SCF converged after 9 iterations
Magnetization: 0.0000 μB (168.0000 up, 168.0000 down)
Absolute magnetization: 0.0001 μB (∫|ρ↑−ρ↓|, with the PAW one-centre terms)
E sigma→0 (E₀):  -85521.496497 eV

Our DFT code, spin-polarised r²SCAN+U with U in eV of Pd 4.29, polymorph S38, seeded moments: free atoms (some lines and columns)
Crystal: 36 atoms, lattice volume = 910.044 Å³
Starting moments: Σ|m| = 32 μB on 8 of 36 sites
SCF iter   1: F=-85477.126590 eV  dr2=5.11e1  M=8.000 μB ∫|m|=11.974 μB
SCF iter   2: F=-85499.328500 eV  dr2=2.61e1  M=4.723 μB ∫|m|=8.088 μB
SCF iter  14: F=-85521.596857 eV  dr2=2.37e-4  M=0.000 μB ∫|m|=0.055 μB
SCF iter  26: F=-85521.597001 eV  dr2=5.84e-11  M=0.000 μB ∫|m|=0.000 μB
SCF converged after 26 iterations
Magnetization: 0.0000 μB (168.0000 up, 168.0000 down)
Absolute magnetization: 0.0001 μB (∫|ρ↑−ρ↓|, with the PAW one-centre terms)
E sigma→0 (E₀):  -85521.597001 eV

Our DFT code, spin-polarised r²SCAN+U with U in eV of Pd 4.29, polymorph S38, seeded moments: nominal charges (some lines and columns)
Crystal: 36 atoms, lattice volume = 910.044 Å³
Starting moments: Σ|m| = 30.4 μB on 8 of 36 sites
SCF iter   1: dr2=6.28e1  M=16.000 μB ∫|m|=17.801 μB
SCF iter   2: dr2=2.42e1  M=14.553 μB ∫|m|=15.640 μB
SCF iter  20: F=-85520.831071 eV  dr2=1.36e0  M=0.000 μB ∫|m|=1.408 μB
SCF iter  39: F=-85521.597001 eV  dr2=8.95e-11  M=0.000 μB ∫|m|=0.000 μB
SCF converged after 39 iterations
Magnetization: 0.0000 μB (168.0000 up, 168.0000 down)
Absolute magnetization: 0.0001 μB (∫|ρ↑−ρ↓|, with the PAW one-centre terms)
E sigma→0 (E₀):  -85521.597001 eV

Our DFT code, spin-polarised r²SCAN+U with U in eV of Pd 4.29, polymorph S38, a start without moments: last state (some lines and columns)
Crystal: 36 atoms, lattice volume = 910.044 Å³
SCF iter   1: dr2=7.61e1  M=0.000 μB ∫|m|=0.000 μB
SCF iter   2: dr2=2.80e1  M=0.000 μB ∫|m|=0.000 μB
SCF iter   7: dr2=2.14e-2  M=0.000 μB ∫|m|=0.000 μB
SCF iter  13: F=-85521.596992 eV  dr2=1.94e-5  M=0.000 μB ∫|m|=0.000 μB
SCF converged after 13 iterations
Magnetization: 0.0000 μB (168.0000 up, 168.0000 down)
Absolute magnetization: 0.0000 μB (∫|ρ↑−ρ↓|)
E sigma→0 (E₀):  -85521.596992 eV

Our DFT code, spin-polarised r²SCAN+U with U in eV of Pd 4.31, polymorph S4, seeded moments: free atoms (some lines and columns)
Crystal: 18 atoms, lattice volume = 445.468 Å³
Starting moments: Σ|m| = 16 μB on 4 of 18 sites
SCF iter   1: F=-42730.786552 eV  dr2=3.57e1  M=4.000 μB ∫|m|=5.355 μB
SCF iter   2: F=-42738.742171 eV  dr2=2.54e1  M=3.111 μB ∫|m|=4.168 μB
SCF iter  14: F=-42760.830657 eV  dr2=2.82e-4  M=0.000 μB ∫|m|=0.078 μB
SCF iter  27: F=-42760.831130 eV  dr2=3.28e-11  M=0.000 μB ∫|m|=0.000 μB
SCF converged after 27 iterations
Magnetization: 0.0000 μB (84.0000 up, 84.0000 down)
Absolute magnetization: 0.0001 μB (∫|ρ↑−ρ↓|, with the PAW one-centre terms)
E sigma→0 (E₀):  -42760.831130 eV

Our DFT code, spin-polarised r²SCAN+U with U in eV of Pd 4.31, polymorph S4, seeded moments: nominal charges (some lines and columns)
Crystal: 18 atoms, lattice volume = 445.468 Å³
Starting moments: Σ|m| = 15.2 μB on 4 of 18 sites
SCF iter   1: dr2=3.85e1  M=8.000 μB ∫|m|=8.601 μB
SCF iter   2: dr2=2.30e1  M=5.375 μB ∫|m|=7.107 μB
SCF iter  13: F=-42759.098410 eV  dr2=6.59e-1  M=1.997 μB ∫|m|=3.523 μB
SCF iter  24: F=-42759.746780 eV  dr2=1.71e-5  M=2.000 μB ∫|m|=2.147 μB
SCF converged after 24 iterations
Magnetization: 2.0000 μB (85.0000 up, 83.0000 down)
Absolute magnetization: 2.1451 μB (∫|ρ↑−ρ↓|, with the PAW one-centre terms)
E sigma→0 (E₀):  -42759.746780 eV

Our DFT code, spin-polarised r²SCAN+U with U in eV of Pd 4.31, polymorph S4, a start without moments: last state (some lines and columns)
Crystal: 18 atoms, lattice volume = 445.468 Å³
SCF iter   1: dr2=6.95e1  M=0.000 μB ∫|m|=0.000 μB
SCF iter   2: dr2=2.01e1  M=0.000 μB ∫|m|=0.000 μB
SCF iter   7: dr2=5.42e-2  M=0.000 μB ∫|m|=0.000 μB
SCF iter  13: F=-42760.831127 eV  dr2=6.36e-6  M=0.000 μB ∫|m|=0.000 μB
SCF converged after 13 iterations
Magnetization: 0.0000 μB (84.0000 up, 84.0000 down)
Absolute magnetization: 0.0000 μB (∫|ρ↑−ρ↓|)
E sigma→0 (E₀):  -42760.831127 eV

Our DFT code, spin-polarised r²SCAN+U with U in eV of Pd 4.29, polymorph S5, seeded moments: free atoms (some lines and columns)
Crystal: 36 atoms, lattice volume = 883.268 Å³
Starting moments: Σ|m| = 32 μB on 8 of 36 sites
SCF iter   1: F=-85481.315567 eV  dr2=4.46e1  M=8.000 μB ∫|m|=12.408 μB
SCF iter   2: F=-85505.557257 eV  dr2=1.86e1  M=4.125 μB ∫|m|=8.424 μB
SCF iter  14: F=-85521.529734 eV  dr2=9.18e-5  M=0.000 μB ∫|m|=0.068 μB
SCF iter  26: F=-85521.529900 eV  dr2=8.29e-11  M=0.000 μB ∫|m|=0.000 μB
SCF converged after 26 iterations
Magnetization: 0.0000 μB (168.0000 up, 168.0000 down)
Absolute magnetization: 0.0001 μB (∫|ρ↑−ρ↓|, with the PAW one-centre terms)
E sigma→0 (E₀):  -85521.529900 eV

Our DFT code, spin-polarised r²SCAN+U with U in eV of Pd 4.29, polymorph S5, seeded moments: nominal charges (some lines and columns)
Crystal: 36 atoms, lattice volume = 883.268 Å³
Starting moments: Σ|m| = 30.4 μB on 8 of 36 sites
SCF iter   1: dr2=6.60e1  M=16.000 μB ∫|m|=18.603 μB
SCF iter   2: dr2=2.80e1  M=15.999 μB ∫|m|=16.960 μB
SCF iter  23: F=-85520.558077 eV  dr2=1.51e0  M=0.000 μB ∫|m|=1.409 μB
SCF iter  45: F=-85521.529900 eV  dr2=1.41e-10  M=0.000 μB ∫|m|=0.000 μB
SCF converged after 45 iterations
Magnetization: 0.0000 μB (168.0000 up, 168.0000 down)
Absolute magnetization: 0.0001 μB (∫|ρ↑−ρ↓|, with the PAW one-centre terms)
E sigma→0 (E₀):  -85521.529900 eV

Our DFT code, spin-polarised r²SCAN+U with U in eV of Pd 4.29, polymorph S5, a start without moments: last state (some lines and columns)
Crystal: 36 atoms, lattice volume = 883.268 Å³
SCF iter   1: dr2=3.37e1  M=0.000 μB ∫|m|=0.000 μB
SCF iter   2: dr2=1.02e1  M=0.000 μB ∫|m|=0.000 μB
SCF iter   6: dr2=7.24e-3  M=0.000 μB ∫|m|=0.000 μB
SCF iter  11: F=-85521.529899 eV  dr2=1.84e-6  M=0.000 μB ∫|m|=0.000 μB
SCF converged after 11 iterations
Magnetization: 0.0000 μB (168.0000 up, 168.0000 down)
Absolute magnetization: 0.0000 μB (∫|ρ↑−ρ↓|)
E sigma→0 (E₀):  -85521.529899 eV

Our DFT code, spin-polarised r²SCAN+U with U in eV of Pd 4.33, polymorph S6, seeded moments: free atoms (some lines and columns)
Crystal: 18 atoms, lattice volume = 440.290 Å³
Starting moments: Σ|m| = 16 μB on 4 of 18 sites
SCF iter   1: F=-42740.139391 eV  dr2=2.37e1  M=4.000 μB ∫|m|=6.058 μB
SCF iter   2: F=-42747.530937 eV  dr2=1.47e1  M=3.004 μB ∫|m|=4.444 μB
SCF iter  14: F=-42760.752769 eV  dr2=1.97e-4  M=0.000 μB ∫|m|=0.064 μB
SCF iter  26: F=-42760.753079 eV  dr2=4.22e-11  M=0.000 μB ∫|m|=0.000 μB
SCF converged after 26 iterations
Magnetization: 0.0000 μB (84.0000 up, 84.0000 down)
Absolute magnetization: 0.0000 μB (∫|ρ↑−ρ↓|, with the PAW one-centre terms)
E sigma→0 (E₀):  -42760.753079 eV

Our DFT code, spin-polarised r²SCAN+U with U in eV of Pd 4.33, polymorph S6, seeded moments: nominal charges (some lines and columns)
Crystal: 18 atoms, lattice volume = 440.290 Å³
Starting moments: Σ|m| = 15.2 μB on 4 of 18 sites
SCF iter   1: dr2=3.94e1  M=8.000 μB ∫|m|=8.872 μB
SCF iter   2: dr2=3.38e1  M=7.895 μB ∫|m|=8.252 μB
SCF iter  17: F=-42760.688344 eV  dr2=7.82e-3  M=0.000 μB ∫|m|=0.948 μB
SCF iter  33: F=-42760.753079 eV  dr2=4.16e-11  M=0.000 μB ∫|m|=0.000 μB
SCF converged after 33 iterations
Magnetization: 0.0000 μB (84.0000 up, 84.0000 down)
Absolute magnetization: 0.0000 μB (∫|ρ↑−ρ↓|, with the PAW one-centre terms)
E sigma→0 (E₀):  -42760.753079 eV

Our DFT code, spin-polarised r²SCAN+U with U in eV of Pd 4.33, polymorph S6, a start without moments: last state (some lines and columns)
Crystal: 18 atoms, lattice volume = 440.290 Å³
SCF iter   1: dr2=3.02e1  M=0.000 μB ∫|m|=0.000 μB
SCF iter   2: dr2=7.24e0  M=0.000 μB ∫|m|=0.000 μB
SCF iter   5: dr2=2.36e-2  M=0.000 μB ∫|m|=0.000 μB
SCF iter   9: F=-42760.753061 eV  dr2=5.02e-6  M=0.000 μB ∫|m|=0.000 μB
SCF converged after 9 iterations
Magnetization: 0.0000 μB (84.0000 up, 84.0000 down)
Absolute magnetization: 0.0000 μB (∫|ρ↑−ρ↓|)
E sigma→0 (E₀):  -42760.753061 eV

Our DFT code, spin-polarised r²SCAN+U with U in eV of Pd 4.34, polymorph S7, seeded moments: free atoms (some lines and columns)
Crystal: 36 atoms, lattice volume = 868.372 Å³
Starting moments: Σ|m| = 32 μB on 8 of 36 sites
SCF iter   1: F=-85480.005657 eV  dr2=4.65e1  M=8.000 μB ∫|m|=12.454 μB
SCF iter   2: F=-85501.507176 eV  dr2=2.08e1  M=5.986 μB ∫|m|=9.403 μB
SCF iter  14: F=-85521.377857 eV  dr2=5.49e-5  M=0.000 μB ∫|m|=0.061 μB
SCF iter  26: F=-85521.378009 eV  dr2=5.86e-11  M=0.000 μB ∫|m|=0.000 μB
SCF converged after 26 iterations
Magnetization: 0.0000 μB (168.0000 up, 168.0000 down)
Absolute magnetization: 0.0001 μB (∫|ρ↑−ρ↓|, with the PAW one-centre terms)
E sigma→0 (E₀):  -85521.378009 eV

Our DFT code, spin-polarised r²SCAN+U with U in eV of Pd 4.34, polymorph S7, seeded moments: nominal charges (some lines and columns)
Crystal: 36 atoms, lattice volume = 868.372 Å³
Starting moments: Σ|m| = 30.4 μB on 8 of 36 sites
SCF iter   1: dr2=7.54e1  M=16.000 μB ∫|m|=18.624 μB
SCF iter   2: dr2=2.79e1  M=16.000 μB ∫|m|=16.944 μB
SCF iter  17: F=-85518.887401 eV  dr2=6.51e-2  M=4.000 μB ∫|m|=4.709 μB
SCF iter  32: F=-85518.947416 eV  dr2=3.18e-6  M=4.000 μB ∫|m|=4.295 μB
SCF converged after 32 iterations
Magnetization: 4.0000 μB (170.0000 up, 166.0000 down)
Absolute magnetization: 4.2928 μB (∫|ρ↑−ρ↓|, with the PAW one-centre terms)
E sigma→0 (E₀):  -85518.947416 eV

Our DFT code, spin-polarised r²SCAN+U with U in eV of Pd 4.34, polymorph S7, a start without moments: last state (some lines and columns)
Crystal: 36 atoms, lattice volume = 868.372 Å³
SCF iter   1: dr2=2.94e1  M=0.000 μB ∫|m|=0.000 μB
SCF iter   2: dr2=1.02e1  M=0.000 μB ∫|m|=0.000 μB
SCF iter   6: dr2=7.48e-3  M=0.000 μB ∫|m|=0.000 μB
SCF iter  11: F=-85521.378009 eV  dr2=7.31e-7  M=0.000 μB ∫|m|=0.000 μB
SCF converged after 11 iterations
Magnetization: 0.0000 μB (168.0000 up, 168.0000 down)
Absolute magnetization: 0.0000 μB (∫|ρ↑−ρ↓|, with the PAW one-centre terms)
E sigma→0 (E₀):  -85521.378009 eV

Our DFT code, spin-polarised r²SCAN+U with U in eV of Pd 4.29, polymorph S8, seeded moments: free atoms (some lines and columns)
Crystal: 18 atoms, lattice volume = 435.906 Å³
Starting moments: Σ|m| = 16 μB on 4 of 18 sites
SCF iter   1: F=-42735.403515 eV  dr2=2.97e1  M=4.000 μB ∫|m|=5.770 μB
SCF iter   2: F=-42746.138431 eV  dr2=1.71e1  M=2.590 μB ∫|m|=4.095 μB
SCF iter  14: F=-42760.808580 eV  dr2=5.08e-5  M=0.000 μB ∫|m|=0.035 μB
SCF iter  26: F=-42760.808674 eV  dr2=3.86e-11  M=0.000 μB ∫|m|=0.000 μB
SCF converged after 26 iterations
Magnetization: 0.0000 μB (84.0000 up, 84.0000 down)
Absolute magnetization: 0.0000 μB (∫|ρ↑−ρ↓|, with the PAW one-centre terms)
E sigma→0 (E₀):  -42760.808674 eV

Our DFT code, spin-polarised r²SCAN+U with U in eV of Pd 4.29, polymorph S8, seeded moments: nominal charges (some lines and columns)
Crystal: 18 atoms, lattice volume = 435.906 Å³
Starting moments: Σ|m| = 15.2 μB on 4 of 18 sites
SCF iter   1: dr2=3.47e1  M=8.000 μB ∫|m|=8.671 μB
SCF iter   2: dr2=1.93e1  M=6.036 μB ∫|m|=7.289 μB
SCF iter  19: F=-42759.520846 eV  dr2=1.54e-2  M=2.000 μB ∫|m|=2.287 μB
SCF iter  36: F=-42759.540309 eV  dr2=2.21e-6  M=2.000 μB ∫|m|=2.129 μB
SCF converged after 36 iterations
Magnetization: 2.0000 μB (85.0000 up, 83.0000 down)
Absolute magnetization: 2.1263 μB (∫|ρ↑−ρ↓|, with the PAW one-centre terms)
E sigma→0 (E₀):  -42759.540309 eV

Our DFT code, spin-polarised r²SCAN+U with U in eV of Pd 4.29, polymorph S8, a start without moments: last state (some lines and columns)
Crystal: 18 atoms, lattice volume = 435.906 Å³
SCF iter   1: dr2=3.37e1  M=0.000 μB ∫|m|=0.000 μB
SCF iter   2: dr2=7.43e0  M=0.000 μB ∫|m|=0.000 μB
SCF iter   5: dr2=1.77e-2  M=0.000 μB ∫|m|=0.000 μB
SCF iter   9: F=-42760.808658 eV  dr2=6.10e-6  M=0.000 μB ∫|m|=0.000 μB
SCF converged after 9 iterations
Magnetization: 0.0000 μB (84.0000 up, 84.0000 down)
Absolute magnetization: 0.0000 μB (∫|ρ↑−ρ↓|)
E sigma→0 (E₀):  -42760.808658 eV
